# Tests for magnetic moments: PtPb3Cl10

The nominal charges in PtPb3Cl10 are Pt +4, Pb +2 and Cl -1.

Our DFT code, spin-polarised r²SCAN+U with U in eV of Pt 3.83, polymorph S1, seeded moments: free atoms (some lines and columns)
Crystal: 28 atoms, lattice volume = 750.908 Å³
Starting moments: Σ|m| = 8 μB on 2 of 28 sites
SCF iter   1: F=-118293.769820 eV  dr2=5.79e0  M=0.003 μB ∫|m|=2.793 μB
SCF iter   2: F=-118295.223697 eV  dr2=2.58e0  M=0.000 μB ∫|m|=2.377 μB
SCF iter  10: F=-118296.331667 eV  dr2=1.29e-3  M=0.000 μB ∫|m|=0.113 μB
SCF iter  19: F=-118296.333501 eV  dr2=3.79e-11  M=0.000 μB ∫|m|=0.000 μB
SCF converged after 19 iterations
Magnetization: 0.0000 μB (130.0000 up, 130.0000 down)
Absolute magnetization: 0.0000 μB (∫|ρ↑−ρ↓|, with the PAW one-centre terms)
E sigma→0 (E₀):  -118296.333501 eV

Our DFT code, spin-polarised r²SCAN+U with U in eV of Pt 3.83, polymorph S1, seeded moments: nominal charges (some lines and columns)
Crystal: 28 atoms, lattice volume = 750.908 Å³
Starting moments: Σ|m| = 7.6 μB on 2 of 28 sites
SCF iter   1: dr2=2.18e1  M=7.922 μB ∫|m|=7.934 μB
SCF iter   2: dr2=5.04e0  M=2.412 μB ∫|m|=3.636 μB
SCF iter  12: F=-118296.221792 eV  dr2=2.64e-3  M=0.000 μB ∫|m|=1.113 μB
SCF iter  23: F=-118296.333501 eV  dr2=2.14e-10  M=0.000 μB ∫|m|=0.000 μB
SCF converged after 23 iterations
Magnetization: 0.0000 μB (130.0000 up, 130.0000 down)
Absolute magnetization: 0.0001 μB (∫|ρ↑−ρ↓|, with the PAW one-centre terms)
E sigma→0 (E₀):  -118296.333501 eV

Our DFT code, spin-polarised r²SCAN+U with U in eV of Pt 3.83, polymorph S1, a start without moments: last state (some lines and columns)
Crystal: 28 atoms, lattice volume = 750.908 Å³
SCF iter   1: dr2=6.84e0  M=0.000 μB ∫|m|=0.000 μB
SCF iter   2: dr2=2.62e0  M=0.000 μB ∫|m|=0.000 μB
SCF iter   5: dr2=1.78e-3  M=0.000 μB ∫|m|=0.000 μB
SCF iter   9: F=-118296.333497 eV  dr2=8.26e-7  M=0.000 μB ∫|m|=0.000 μB
SCF converged after 9 iterations
Magnetization: 0.0000 μB (130.0000 up, 130.0000 down)
Absolute magnetization: 0.0000 μB (∫|ρ↑−ρ↓|)
E sigma→0 (E₀):  -118296.333497 eV

Our DFT code, spin-polarised r²SCAN+U with U in eV of Pt 3.84, polymorph S11, seeded moments: free atoms (some lines and columns)
Crystal: 56 atoms, lattice volume = 1496.166 Å³
Starting moments: Σ|m| = 16 μB on 4 of 56 sites
SCF iter   1: F=-236587.074342 eV  dr2=1.14e1  M=0.415 μB ∫|m|=5.550 μB
SCF iter   2: F=-236590.398542 eV  dr2=5.19e0  M=0.000 μB ∫|m|=4.762 μB
SCF iter  10: F=-236592.632956 eV  dr2=4.18e-4  M=0.000 μB ∫|m|=0.266 μB
SCF iter  19: F=-236592.636075 eV  dr2=1.75e-10  M=0.000 μB ∫|m|=0.000 μB
SCF converged after 19 iterations
Magnetization: 0.0000 μB (260.0000 up, 260.0000 down)
Absolute magnetization: 0.0001 μB (∫|ρ↑−ρ↓|, with the PAW one-centre terms)
E sigma→0 (E₀):  -236592.636075 eV

Our DFT code, spin-polarised r²SCAN+U with U in eV of Pt 3.84, polymorph S11, seeded moments: nominal charges (some lines and columns)
Crystal: 56 atoms, lattice volume = 1496.166 Å³
Starting moments: Σ|m| = 15.2 μB on 4 of 56 sites
SCF iter   1: dr2=3.81e1  M=13.000 μB ∫|m|=13.293 μB
SCF iter   2: dr2=2.74e1  M=5.932 μB ∫|m|=7.845 μB
SCF iter  13: F=-236592.448930 eV  dr2=9.67e-3  M=0.000 μB ∫|m|=2.035 μB
SCF iter  24: F=-236592.636075 eV  dr2=5.75e-10  M=0.000 μB ∫|m|=0.000 μB
SCF converged after 24 iterations
Magnetization: 0.0000 μB (260.0000 up, 260.0000 down)
Absolute magnetization: 0.0001 μB (∫|ρ↑−ρ↓|, with the PAW one-centre terms)
E sigma→0 (E₀):  -236592.636075 eV

Our DFT code, spin-polarised r²SCAN+U with U in eV of Pt 3.84, polymorph S11, a start without moments: last state (some lines and columns)
Crystal: 56 atoms, lattice volume = 1496.166 Å³
SCF iter   1: dr2=1.46e1  M=0.000 μB ∫|m|=0.000 μB
SCF iter   2: dr2=5.26e0  M=0.000 μB ∫|m|=0.000 μB
SCF iter   5: dr2=2.61e-3  M=0.000 μB ∫|m|=0.000 μB
SCF iter   9: F=-236592.636066 eV  dr2=1.59e-6  M=0.000 μB ∫|m|=0.000 μB
SCF converged after 9 iterations
Magnetization: 0.0000 μB (260.0000 up, 260.0000 down)
Absolute magnetization: 0.0000 μB (∫|ρ↑−ρ↓|)
E sigma→0 (E₀):  -236592.636066 eV

Our DFT code, spin-polarised r²SCAN+U with U in eV of Pt 3.84, polymorph S12, seeded moments: free atoms (some lines and columns)
Crystal: 28 atoms, lattice volume = 745.778 Å³
Starting moments: Σ|m| = 8 μB on 2 of 28 sites
SCF iter   1: F=-118293.932947 eV  dr2=5.55e0  M=0.002 μB ∫|m|=2.790 μB
SCF iter   2: F=-118295.264865 eV  dr2=2.52e0  M=0.000 μB ∫|m|=2.377 μB
SCF iter  10: F=-118296.357836 eV  dr2=1.30e-3  M=0.000 μB ∫|m|=0.074 μB
SCF iter  19: F=-118296.359093 eV  dr2=3.73e-11  M=0.000 μB ∫|m|=0.000 μB
SCF converged after 19 iterations
Magnetization: 0.0000 μB (130.0000 up, 130.0000 down)
Absolute magnetization: 0.0000 μB (∫|ρ↑−ρ↓|, with the PAW one-centre terms)
E sigma→0 (E₀):  -118296.359093 eV

Our DFT code, spin-polarised r²SCAN+U with U in eV of Pt 3.84, polymorph S12, seeded moments: nominal charges (some lines and columns)
Crystal: 28 atoms, lattice volume = 745.778 Å³
Starting moments: Σ|m| = 7.6 μB on 2 of 28 sites
SCF iter   1: dr2=2.11e1  M=7.900 μB ∫|m|=7.912 μB
SCF iter   2: dr2=4.35e0  M=1.021 μB ∫|m|=3.167 μB
SCF iter  12: F=-118296.198094 eV  dr2=1.39e-2  M=0.000 μB ∫|m|=1.295 μB
SCF iter  23: F=-118296.359093 eV  dr2=9.20e-11  M=0.000 μB ∫|m|=0.000 μB
SCF converged after 23 iterations
Magnetization: 0.0000 μB (130.0000 up, 130.0000 down)
Absolute magnetization: 0.0000 μB (∫|ρ↑−ρ↓|, with the PAW one-centre terms)
E sigma→0 (E₀):  -118296.359093 eV

Our DFT code, spin-polarised r²SCAN+U with U in eV of Pt 3.84, polymorph S12, a start without moments: last state (some lines and columns)
Crystal: 28 atoms, lattice volume = 745.778 Å³
SCF iter   1: dr2=6.87e0  M=0.000 μB ∫|m|=0.000 μB
SCF iter   2: dr2=2.49e0  M=0.000 μB ∫|m|=0.000 μB
SCF iter   5: dr2=1.14e-3  M=0.000 μB ∫|m|=0.000 μB
SCF iter   9: F=-118296.359089 eV  dr2=1.36e-7  M=0.000 μB ∫|m|=0.000 μB
SCF converged after 9 iterations
Magnetization: 0.0000 μB (130.0000 up, 130.0000 down)
Absolute magnetization: 0.0000 μB (∫|ρ↑−ρ↓|)
E sigma→0 (E₀):  -118296.359089 eV

Our DFT code, spin-polarised r²SCAN+U with U in eV of Pt 3.87, polymorph S157, seeded moments: free atoms (some lines and columns)
Crystal: 28 atoms, lattice volume = 739.082 Å³
Starting moments: Σ|m| = 8 μB on 2 of 28 sites
SCF iter   1: F=-118293.108400 eV  dr2=6.08e0  M=0.156 μB ∫|m|=2.792 μB
SCF iter   2: F=-118294.850830 eV  dr2=2.73e0  M=0.000 μB ∫|m|=2.387 μB
SCF iter  10: F=-118296.034659 eV  dr2=3.23e-4  M=0.000 μB ∫|m|=0.279 μB
SCF iter  19: F=-118296.041388 eV  dr2=6.43e-11  M=0.000 μB ∫|m|=0.000 μB
SCF converged after 19 iterations
Magnetization: 0.0000 μB (130.0000 up, 130.0000 down)
Absolute magnetization: 0.0000 μB (∫|ρ↑−ρ↓|, with the PAW one-centre terms)
E sigma→0 (E₀):  -118296.041388 eV

Our DFT code, spin-polarised r²SCAN+U with U in eV of Pt 3.87, polymorph S157, seeded moments: nominal charges (some lines and columns)
Crystal: 28 atoms, lattice volume = 739.082 Å³
Starting moments: Σ|m| = 7.6 μB on 2 of 28 sites
SCF iter   1: dr2=2.00e1  M=6.994 μB ∫|m|=7.052 μB
SCF iter   2: dr2=6.23e0  M=1.658 μB ∫|m|=3.379 μB
SCF iter  13: F=-118295.948571 eV  dr2=1.83e-3  M=0.000 μB ∫|m|=1.022 μB
SCF iter  24: F=-118296.041388 eV  dr2=7.30e-11  M=0.000 μB ∫|m|=0.000 μB
SCF converged after 24 iterations
Magnetization: 0.0000 μB (130.0000 up, 130.0000 down)
Absolute magnetization: 0.0001 μB (∫|ρ↑−ρ↓|, with the PAW one-centre terms)
E sigma→0 (E₀):  -118296.041388 eV

Our DFT code, spin-polarised r²SCAN+U with U in eV of Pt 3.87, polymorph S157, a start without moments: last state (some lines and columns)
Crystal: 28 atoms, lattice volume = 739.082 Å³
SCF iter   1: dr2=6.73e0  M=0.000 μB ∫|m|=0.000 μB
SCF iter   2: dr2=2.51e0  M=0.000 μB ∫|m|=0.000 μB
SCF iter   5: dr2=1.05e-3  M=0.000 μB ∫|m|=0.000 μB
SCF iter   9: F=-118296.041384 eV  dr2=4.52e-7  M=0.000 μB ∫|m|=0.000 μB
SCF converged after 9 iterations
Magnetization: 0.0000 μB (130.0000 up, 130.0000 down)
Absolute magnetization: 0.0001 μB (∫|ρ↑−ρ↓|, with the PAW one-centre terms)
E sigma→0 (E₀):  -118296.041384 eV

Our DFT code, spin-polarised r²SCAN+U with U in eV of Pt 3.83, polymorph S2, seeded moments: free atoms (some lines and columns)
Crystal: 42 atoms, lattice volume = 1125.708 Å³
Starting moments: Σ|m| = 12 μB on 3 of 42 sites
SCF iter   1: F=-177440.915448 eV  dr2=8.64e0  M=0.000 μB ∫|m|=4.185 μB
SCF iter   2: F=-177443.067080 eV  dr2=3.85e0  M=0.000 μB ∫|m|=3.564 μB
SCF iter  10: F=-177444.724952 eV  dr2=1.81e-3  M=0.000 μB ∫|m|=0.124 μB
SCF iter  19: F=-177444.726901 eV  dr2=9.54e-11  M=0.000 μB ∫|m|=0.000 μB
SCF converged after 19 iterations
Magnetization: 0.0000 μB (195.0000 up, 195.0000 down)
Absolute magnetization: 0.0001 μB (∫|ρ↑−ρ↓|, with the PAW one-centre terms)
E sigma→0 (E₀):  -177444.726901 eV

Our DFT code, spin-polarised r²SCAN+U with U in eV of Pt 3.83, polymorph S2, seeded moments: nominal charges (some lines and columns)
Crystal: 42 atoms, lattice volume = 1125.708 Å³
Starting moments: Σ|m| = 11.4 μB on 3 of 42 sites
SCF iter   1: dr2=3.28e1  M=11.999 μB ∫|m|=12.017 μB
SCF iter   2: dr2=6.40e0  M=1.655 μB ∫|m|=4.739 μB
SCF iter  13: F=-177444.589887 eV  dr2=2.41e-3  M=0.000 μB ∫|m|=1.521 μB
SCF iter  24: F=-177444.726901 eV  dr2=6.11e-11  M=0.000 μB ∫|m|=0.000 μB
SCF converged after 24 iterations
Magnetization: 0.0000 μB (195.0000 up, 195.0000 down)
Absolute magnetization: 0.0001 μB (∫|ρ↑−ρ↓|, with the PAW one-centre terms)
E sigma→0 (E₀):  -177444.726901 eV

Our DFT code, spin-polarised r²SCAN+U with U in eV of Pt 3.83, polymorph S2, a start without moments: last state (some lines and columns)
Crystal: 42 atoms, lattice volume = 1125.708 Å³
SCF iter   1: dr2=1.02e1  M=0.000 μB ∫|m|=0.000 μB
SCF iter   2: dr2=3.90e0  M=0.000 μB ∫|m|=0.000 μB
SCF iter   5: dr2=2.61e-3  M=0.000 μB ∫|m|=0.000 μB
SCF iter   9: F=-177444.726891 eV  dr2=3.52e-6  M=0.000 μB ∫|m|=0.000 μB
SCF converged after 9 iterations
Magnetization: 0.0000 μB (195.0000 up, 195.0000 down)
Absolute magnetization: 0.0000 μB (∫|ρ↑−ρ↓|)
E sigma→0 (E₀):  -177444.726891 eV

Our DFT code, spin-polarised r²SCAN+U with U in eV of Pt 3.86, polymorph S3, seeded moments: free atoms (some lines and columns)
Crystal: 28 atoms, lattice volume = 768.471 Å³
Starting moments: Σ|m| = 8 μB on 2 of 28 sites
SCF iter   1: F=-118294.092125 eV  dr2=5.51e0  M=0.000 μB ∫|m|=2.784 μB
SCF iter   2: F=-118295.404578 eV  dr2=2.50e0  M=0.000 μB ∫|m|=2.380 μB
SCF iter  10: F=-118296.489574 eV  dr2=1.19e-3  M=0.000 μB ∫|m|=0.108 μB
SCF iter  19: F=-118296.491253 eV  dr2=3.72e-11  M=0.000 μB ∫|m|=0.000 μB
SCF converged after 19 iterations
Magnetization: 0.0000 μB (130.0000 up, 130.0000 down)
Absolute magnetization: 0.0000 μB (∫|ρ↑−ρ↓|, with the PAW one-centre terms)
E sigma→0 (E₀):  -118296.491253 eV

Our DFT code, spin-polarised r²SCAN+U with U in eV of Pt 3.86, polymorph S3, seeded moments: nominal charges (some lines and columns)
Crystal: 28 atoms, lattice volume = 768.471 Å³
Starting moments: Σ|m| = 7.6 μB on 2 of 28 sites
SCF iter   1: dr2=2.08e1  M=7.863 μB ∫|m|=7.875 μB
SCF iter   2: dr2=4.66e0  M=0.755 μB ∫|m|=3.164 μB
SCF iter  13: F=-118296.397567 eV  dr2=1.82e-3  M=0.000 μB ∫|m|=1.033 μB
SCF iter  24: F=-118296.491253 eV  dr2=4.74e-11  M=0.000 μB ∫|m|=0.000 μB
SCF converged after 24 iterations
Magnetization: 0.0000 μB (130.0000 up, 130.0000 down)
Absolute magnetization: 0.0000 μB (∫|ρ↑−ρ↓|, with the PAW one-centre terms)
E sigma→0 (E₀):  -118296.491253 eV

Our DFT code, spin-polarised r²SCAN+U with U in eV of Pt 3.86, polymorph S3, a start without moments: last state (some lines and columns)
Crystal: 28 atoms, lattice volume = 768.471 Å³
SCF iter   1: dr2=7.68e0  M=0.000 μB ∫|m|=0.000 μB
SCF iter   2: dr2=2.68e0  M=0.000 μB ∫|m|=0.000 μB
SCF iter   5: dr2=1.58e-3  M=0.000 μB ∫|m|=0.000 μB
SCF iter   9: F=-118296.491249 eV  dr2=4.51e-7  M=0.000 μB ∫|m|=0.000 μB
SCF converged after 9 iterations
Magnetization: 0.0000 μB (130.0000 up, 130.0000 down)
Absolute magnetization: 0.0000 μB (∫|ρ↑−ρ↓|)
E sigma→0 (E₀):  -118296.491249 eV

Our DFT code, spin-polarised r²SCAN+U with U in eV of Pt 3.83, polymorph S4, seeded moments: free atoms (some lines and columns)
Crystal: 42 atoms, lattice volume = 1127.569 Å³
Starting moments: Σ|m| = 12 μB on 3 of 42 sites
SCF iter   1: F=-177440.849085 eV  dr2=8.65e0  M=0.001 μB ∫|m|=4.191 μB
SCF iter   2: F=-177443.011267 eV  dr2=3.86e0  M=0.000 μB ∫|m|=3.569 μB
SCF iter  11: F=-177444.674428 eV  dr2=9.42e-5  M=0.000 μB ∫|m|=0.124 μB
SCF iter  20: F=-177444.675293 eV  dr2=1.98e-11  M=0.000 μB ∫|m|=0.000 μB
SCF converged after 20 iterations
Magnetization: 0.0000 μB (195.0000 up, 195.0000 down)
Absolute magnetization: 0.0000 μB (∫|ρ↑−ρ↓|, with the PAW one-centre terms)
E sigma→0 (E₀):  -177444.675293 eV

Our DFT code, spin-polarised r²SCAN+U with U in eV of Pt 3.83, polymorph S4, seeded moments: nominal charges (some lines and columns)
Crystal: 42 atoms, lattice volume = 1127.569 Å³
Starting moments: Σ|m| = 11.4 μB on 3 of 42 sites
SCF iter   1: dr2=3.29e1  M=11.971 μB ∫|m|=11.988 μB
SCF iter   2: dr2=1.01e1  M=2.521 μB ∫|m|=5.186 μB
SCF iter  13: F=-177444.539601 eV  dr2=3.06e-3  M=0.000 μB ∫|m|=1.515 μB
SCF iter  24: F=-177444.675293 eV  dr2=1.26e-10  M=0.000 μB ∫|m|=0.000 μB
SCF converged after 24 iterations
Magnetization: 0.0000 μB (195.0000 up, 195.0000 down)
Absolute magnetization: 0.0001 μB (∫|ρ↑−ρ↓|, with the PAW one-centre terms)
E sigma→0 (E₀):  -177444.675293 eV

Our DFT code, spin-polarised r²SCAN+U with U in eV of Pt 3.83, polymorph S4, a start without moments: last state (some lines and columns)
Crystal: 42 atoms, lattice volume = 1127.569 Å³
SCF iter   1: dr2=1.03e1  M=0.000 μB ∫|m|=0.000 μB
SCF iter   2: dr2=3.91e0  M=0.000 μB ∫|m|=0.000 μB
SCF iter   5: dr2=3.34e-3  M=0.000 μB ∫|m|=0.000 μB
SCF iter   9: F=-177444.675284 eV  dr2=5.17e-6  M=0.000 μB ∫|m|=0.000 μB
SCF converged after 9 iterations
Magnetization: 0.0000 μB (195.0000 up, 195.0000 down)
Absolute magnetization: 0.0001 μB (∫|ρ↑−ρ↓|, with the PAW one-centre terms)
E sigma→0 (E₀):  -177444.675284 eV

Our DFT code, spin-polarised r²SCAN+U with U in eV of Pt 3.84, polymorph S5, seeded moments: free atoms (some lines and columns)
Crystal: 28 atoms, lattice volume = 749.066 Å³
Starting moments: Σ|m| = 8 μB on 2 of 28 sites
SCF iter   1: F=-118293.117429 eV  dr2=5.75e0  M=0.496 μB ∫|m|=2.783 μB
SCF iter   2: F=-118295.215049 eV  dr2=2.61e0  M=0.000 μB ∫|m|=2.391 μB
SCF iter  10: F=-118296.341390 eV  dr2=1.36e-3  M=0.000 μB ∫|m|=0.062 μB
SCF iter  19: F=-118296.342555 eV  dr2=2.30e-11  M=0.000 μB ∫|m|=0.000 μB
SCF converged after 19 iterations
Magnetization: 0.0000 μB (130.0000 up, 130.0000 down)
Absolute magnetization: 0.0000 μB (∫|ρ↑−ρ↓|, with the PAW one-centre terms)
E sigma→0 (E₀):  -118296.342555 eV

Our DFT code, spin-polarised r²SCAN+U with U in eV of Pt 3.84, polymorph S5, seeded moments: nominal charges (some lines and columns)
Crystal: 28 atoms, lattice volume = 749.066 Å³
Starting moments: Σ|m| = 7.6 μB on 2 of 28 sites
SCF iter   1: dr2=1.90e1  M=6.848 μB ∫|m|=6.952 μB
SCF iter   2: dr2=8.83e0  M=2.948 μB ∫|m|=3.888 μB
SCF iter  13: F=-118296.289138 eV  dr2=7.00e-4  M=0.000 μB ∫|m|=0.783 μB
SCF iter  24: F=-118296.342555 eV  dr2=2.86e-11  M=0.000 μB ∫|m|=0.000 μB
SCF converged after 24 iterations
Magnetization: 0.0000 μB (130.0000 up, 130.0000 down)
Absolute magnetization: 0.0000 μB (∫|ρ↑−ρ↓|, with the PAW one-centre terms)
E sigma→0 (E₀):  -118296.342555 eV

Our DFT code, spin-polarised r²SCAN+U with U in eV of Pt 3.84, polymorph S5, a start without moments: last state (some lines and columns)
Crystal: 28 atoms, lattice volume = 749.066 Å³
SCF iter   1: dr2=7.39e0  M=0.000 μB ∫|m|=0.000 μB
SCF iter   2: dr2=2.67e0  M=0.000 μB ∫|m|=0.000 μB
SCF iter   5: dr2=1.33e-3  M=0.000 μB ∫|m|=0.000 μB
SCF iter   9: F=-118296.342550 eV  dr2=5.44e-7  M=0.000 μB ∫|m|=0.000 μB
SCF converged after 9 iterations
Magnetization: 0.0000 μB (130.0000 up, 130.0000 down)
Absolute magnetization: 0.0001 μB (∫|ρ↑−ρ↓|, with the PAW one-centre terms)
E sigma→0 (E₀):  -118296.342550 eV

Our DFT code, spin-polarised r²SCAN+U with U in eV of Pt 3.86, polymorph S7, seeded moments: free atoms (some lines and columns)
Crystal: 28 atoms, lattice volume = 706.515 Å³
Starting moments: Σ|m| = 8 μB on 2 of 28 sites
SCF iter   1: F=-118293.447201 eV  dr2=6.02e0  M=0.000 μB ∫|m|=2.807 μB
SCF iter   2: F=-118294.983426 eV  dr2=2.69e0  M=0.000 μB ∫|m|=2.386 μB
SCF iter  11: F=-118296.170921 eV  dr2=2.48e-4  M=0.000 μB ∫|m|=0.084 μB
SCF iter  20: F=-118296.171661 eV  dr2=1.18e-11  M=0.000 μB ∫|m|=0.000 μB
SCF converged after 20 iterations
Magnetization: 0.0000 μB (130.0000 up, 130.0000 down)
Absolute magnetization: 0.0000 μB (∫|ρ↑−ρ↓|, with the PAW one-centre terms)
E sigma→0 (E₀):  -118296.171661 eV

Our DFT code, spin-polarised r²SCAN+U with U in eV of Pt 3.86, polymorph S7, seeded moments: nominal charges (some lines and columns)
Crystal: 28 atoms, lattice volume = 706.515 Å³
Starting moments: Σ|m| = 7.6 μB on 2 of 28 sites
SCF iter   1: dr2=2.23e1  M=7.998 μB ∫|m|=8.009 μB
SCF iter   2: dr2=4.35e0  M=1.050 μB ∫|m|=3.161 μB
SCF iter  13: F=-118296.078490 eV  dr2=1.73e-3  M=0.000 μB ∫|m|=1.024 μB
SCF iter  24: F=-118296.171661 eV  dr2=6.24e-11  M=0.000 μB ∫|m|=0.000 μB
SCF converged after 24 iterations
Magnetization: 0.0000 μB (130.0000 up, 130.0000 down)
Absolute magnetization: 0.0000 μB (∫|ρ↑−ρ↓|, with the PAW one-centre terms)
E sigma→0 (E₀):  -118296.171661 eV

Our DFT code, spin-polarised r²SCAN+U with U in eV of Pt 3.86, polymorph S7, a start without moments: last state (some lines and columns)
Crystal: 28 atoms, lattice volume = 706.515 Å³
SCF iter   1: dr2=7.26e0  M=0.000 μB ∫|m|=0.000 μB
SCF iter   2: dr2=2.73e0  M=0.000 μB ∫|m|=0.000 μB
SCF iter   5: dr2=1.81e-3  M=0.000 μB ∫|m|=0.000 μB
SCF iter   9: F=-118296.171658 eV  dr2=1.98e-7  M=0.000 μB ∫|m|=0.000 μB
SCF converged after 9 iterations
Magnetization: 0.0000 μB (130.0000 up, 130.0000 down)
Absolute magnetization: 0.0001 μB (∫|ρ↑−ρ↓|, with the PAW one-centre terms)
E sigma→0 (E₀):  -118296.171658 eV

Our DFT code, spin-polarised r²SCAN+U with U in eV of Pt 3.83, polymorph S8, seeded moments: free atoms (some lines and columns)
Crystal: 56 atoms, lattice volume = 1509.619 Å³
Starting moments: Σ|m| = 16 μB on 4 of 56 sites
SCF iter   1: F=-236587.702079 eV  dr2=1.15e1  M=0.019 μB ∫|m|=5.579 μB
SCF iter   2: F=-236590.573994 eV  dr2=5.17e0  M=0.000 μB ∫|m|=4.754 μB
SCF iter  11: F=-236592.789839 eV  dr2=5.71e-4  M=0.000 μB ∫|m|=0.157 μB
SCF iter  20: F=-236592.791202 eV  dr2=4.81e-11  M=0.000 μB ∫|m|=0.000 μB
SCF converged after 20 iterations
Magnetization: 0.0000 μB (260.0000 up, 260.0000 down)
Absolute magnetization: 0.0001 μB (∫|ρ↑−ρ↓|, with the PAW one-centre terms)
E sigma→0 (E₀):  -236592.791202 eV

Our DFT code, spin-polarised r²SCAN+U with U in eV of Pt 3.83, polymorph S8, seeded moments: nominal charges (some lines and columns)
Crystal: 56 atoms, lattice volume = 1509.619 Å³
Starting moments: Σ|m| = 15.2 μB on 4 of 56 sites
SCF iter   1: dr2=4.29e1  M=15.727 μB ∫|m|=15.756 μB
SCF iter   2: dr2=9.78e0  M=3.327 μB ∫|m|=6.792 μB
SCF iter  13: F=-236592.609782 eV  dr2=4.57e-3  M=0.000 μB ∫|m|=2.017 μB
SCF iter  24: F=-236592.791202 eV  dr2=2.59e-10  M=0.000 μB ∫|m|=0.000 μB
SCF converged after 24 iterations
Magnetization: 0.0000 μB (260.0000 up, 260.0000 down)
Absolute magnetization: 0.0001 μB (∫|ρ↑−ρ↓|, with the PAW one-centre terms)
E sigma→0 (E₀):  -236592.791202 eV

Our DFT code, spin-polarised r²SCAN+U with U in eV of Pt 3.83, polymorph S8, a start without moments: last state (some lines and columns)
Crystal: 56 atoms, lattice volume = 1509.619 Å³
SCF iter   1: dr2=1.38e1  M=0.000 μB ∫|m|=0.000 μB
SCF iter   2: dr2=5.25e0  M=0.000 μB ∫|m|=0.000 μB
SCF iter   5: dr2=4.01e-3  M=0.000 μB ∫|m|=0.000 μB
SCF iter   9: F=-236592.791191 eV  dr2=2.91e-6  M=0.000 μB ∫|m|=0.000 μB
SCF converged after 9 iterations
Magnetization: 0.0000 μB (260.0000 up, 260.0000 down)
Absolute magnetization: 0.0000 μB (∫|ρ↑−ρ↓|)
E sigma→0 (E₀):  -236592.791191 eV
